# The linear electro-optic effect: LiScAlPbBr9, polymorph F1

The nominal charges in LiScAlPbBr9 are Li +1, Sc +3, Al +3, Pb +2 and Br -1.

The state of this polymorph that was run is F1-1.

The modes are from r²SCAN+rVV10, and the response to a field from r²SCAN, in our DFT code.

A field changes the inverse of ε∞ by r times the field, which is the linear electro-optic effect. In a field too fast for the crystal to change its shape, r has two parts. The electrons' is −4d/n⁴ along a principal axis, from the second-harmonic tensor d that was calculated with the piezoelectricity. In pm/V, with the light's pairs xx, yy, zz, yz, xz and xy as rows and the field along x, y and z as columns, it is:

```
 0.025  -0.011   0.045
 0.016  -0.105  -0.022
-0.059   0.005  -0.048
 0.012  -0.026   0.005
 0.047   0.014  -0.056
-0.010   0.015   0.011
```

The ions' part comes from modes that both carry a dipole p and have a Raman tensor R. A field E moves the mode by p·E/ω², which changes ε∞ by 4πR/V times that. The dipoles and tensors are those calculated for the infrared and Raman spectra. Each mode gives the following to r₂₂, the largest entry of the whole, and to its own largest entry, in pm/V:

| cm⁻¹ | Symmetry | Size of p (e/√amu) | Size of R (Å²/√amu) | To r₂₂ | Its largest |
| --- | --- | --- | --- | --- | --- |
| 21.2 | A | 0.0254 | 0.199 | 0.2447 | 0.2447 |
| 22.6 | A | 0.0273 | 0.318 | -0.3397 | 0.3397 |
| 25.7 | A | 0.0304 | 0.200 | -0.0892 | 0.1647 |
| 27.9 | A | 0.0316 | 0.162 | -0.1394 | 0.1394 |
| 29.6 | A | 0.0546 | 0.157 | 0.0118 | 0.1732 |
| 33.6 | A | 0.0430 | 0.311 | -0.1858 | 0.2140 |
| 36.0 | A | 0.0177 | 0.469 | 0.0252 | 0.0988 |
| 38.7 | A | 0.0501 | 0.154 | 0.0067 | 0.1249 |
| 43.3 | A | 0.0873 | 0.418 | -0.0976 | 0.4714 |
| 45.6 | A | 0.0607 | 0.448 | -0.0097 | 0.3551 |
| 48.0 | A | 0.0904 | 0.228 | 0.0010 | 0.2131 |
| 49.0 | A | 0.0289 | 0.565 | -0.0228 | 0.1759 |
| 50.0 | A | 0.0515 | 0.302 | 0.0034 | 0.0782 |
| 52.7 | A | 0.1852 | 0.078 | -0.0416 | 0.0633 |
| 57.7 | A | 0.2151 | 0.241 | -0.0319 | 0.2347 |
| 60.4 | A | 0.0826 | 0.515 | -0.1291 | 0.1291 |
| 63.7 | A | 0.0389 | 0.673 | -0.0052 | 0.1043 |
| 66.3 | A | 0.1433 | 0.398 | -0.0106 | 0.2980 |
| 67.1 | A | 0.2367 | 0.377 | 0.0328 | 0.2812 |
| 68.7 | A | 0.0943 | 0.371 | -0.0060 | 0.1296 |
| 70.3 | A | 0.1583 | 0.102 | -0.0113 | 0.0580 |
| 72.9 | A | 0.0190 | 0.587 | 0.0050 | 0.0399 |
| 74.1 | A | 0.1684 | 0.184 | 0.0003 | 0.1084 |
| 75.0 | A | 0.0194 | 0.449 | -0.0084 | 0.0193 |
| 77.2 | A | 0.1140 | 0.764 | 0.0165 | 0.2568 |
| 78.6 | A | 0.0742 | 0.626 | -0.0270 | 0.1332 |
| 79.3 | A | 0.0387 | 0.950 | -0.0037 | 0.0946 |
| 85.6 | A | 0.1458 | 0.357 | 0.0731 | 0.1103 |
| 89.4 | A | 0.2203 | 0.531 | 0.0071 | 0.2604 |
| 96.7 | A | 0.0168 | 0.553 | 0.0003 | 0.0130 |
| 97.9 | A | 0.1549 | 0.455 | -0.0411 | 0.1138 |
| 99.4 | A | 0.0433 | 0.805 | -0.0464 | 0.0594 |
| 100.5 | A | 0.1666 | 0.808 | -0.0215 | 0.2453 |
| 102.0 | A | 0.1243 | 0.406 | 0.0456 | 0.0780 |
| 103.9 | A | 0.1109 | 0.592 | 0.0006 | 0.1192 |
| 105.0 | A | 0.0365 | 0.671 | -0.0195 | 0.0340 |
| 105.6 | A | 0.0640 | 0.531 | 0.0258 | 0.0592 |
| 108.4 | A | 0.2009 | 0.421 | -0.0556 | 0.0918 |
| 109.6 | A | 0.1201 | 1.140 | 0.0420 | 0.2041 |
| 111.4 | A | 0.4367 | 0.177 | -0.0009 | 0.1264 |
| 113.4 | A | 0.0493 | 1.367 | 0.0141 | 0.0721 |
| 114.8 | A | 0.0979 | 0.792 | 0.0092 | 0.1058 |
| 117.5 | A | 0.2120 | 0.663 | -0.0867 | 0.1272 |
| 119.4 | A | 0.0334 | 0.591 | -0.0084 | 0.0225 |
| 121.3 | A | 0.1943 | 0.355 | -0.0172 | 0.0620 |
| 122.3 | A | 0.0779 | 0.400 | 0.0213 | 0.0443 |
| 126.9 | A | 0.1086 | 0.919 | 0.0761 | 0.1419 |
| 129.2 | A | 0.1065 | 0.297 | -0.0159 | 0.0278 |
| 131.4 | A | 0.1420 | 0.927 | 0.0548 | 0.1903 |
| 134.4 | A | 0.2037 | 0.721 | 0.0010 | 0.1855 |
| 136.5 | A | 0.1533 | 0.421 | -0.0069 | 0.0568 |
| 137.0 | A | 0.0286 | 1.361 | -0.0372 | 0.0372 |
| 141.3 | A | 0.0954 | 2.411 | -0.0888 | 0.2617 |
| 162.3 | A | 0.3183 | 0.461 | -0.0206 | 0.1599 |
| 165.4 | A | 0.0979 | 2.525 | 0.0699 | 0.2182 |
| 170.4 | A | 0.2830 | 0.265 | -0.0259 | 0.0646 |
| 189.5 | A | 0.5396 | 0.735 | -0.0085 | 0.2424 |
| 198.5 | A | 0.5591 | 0.178 | 0.0055 | 0.0678 |
| 207.8 | A | 0.0290 | 3.045 | -0.0130 | 0.0381 |
| 208.1 | A | 0.0686 | 0.671 | -0.0008 | 0.0260 |
| 227.4 | A | 0.5236 | 0.620 | -0.0116 | 0.1797 |
| 231.3 | A | 0.1719 | 1.279 | 0.0075 | 0.0929 |
| 238.6 | A | 0.5281 | 0.386 | -0.0054 | 0.0653 |
| 241.2 | A | 0.2709 | 0.736 | 0.0262 | 0.0514 |
| 243.9 | A | 0.9611 | 0.289 | -0.0357 | 0.0908 |
| 263.1 | A | 0.2417 | 0.404 | 0.0059 | 0.0214 |
| 275.5 | A | 0.0910 | 2.193 | -0.0334 | 0.0435 |
| 281.0 | A | 0.5397 | 0.453 | 0.0308 | 0.0508 |
| 304.6 | A | 0.5188 | 0.223 | 0.0030 | 0.0316 |
| 376.8 | A | 0.2902 | 1.116 | -0.0069 | 0.0483 |
| 385.5 | A | 0.7282 | 0.139 | -0.0109 | 0.0110 |
| 398.5 | A | 0.4830 | 0.382 | 0.0014 | 0.0206 |
| 408.1 | A | 0.4695 | 1.122 | -0.0080 | 0.0601 |
| 413.0 | A | 0.5072 | 0.490 | 0.0035 | 0.0188 |
| 421.2 | A | 0.3260 | 1.482 | 0.0079 | 0.0374 |

Together with the electrons' part, the tensor at zero strain is:

```
 0.046  -0.194   0.004
 0.024  -1.011   0.019
 0.295   0.275  -0.210
 0.394   0.666   0.109
 0.342  -0.052   0.133
 0.029   0.229   0.231
```

So r₂₂ is -0.105 from the electrons plus -0.906 from the ions, or -1.011 pm/V. The bound on d gives an error of 0.005, an error of 0.614 Å² in each atom's Raman slopes 0.297, the tests of the frequencies 0.000 and the error of ε∞ 0.017, which is 0.297 in quadrature. A slow field also strains the crystal, which adds a part that isn't included. The light's frequency is taken as zero.

The error bars are numerical, and rounded up. They leave out the functional's own error, which is usually the larger, and all effects of temperature.
